# Self-consistent phonons for S2: KLuBr4

Its self-consistent runs, the preliminary ones and those for corrections included. Energies and band edges depend on the cutoff and k-points, and different programs and functionals share no zero. A gap that is reported also takes in k-points off these meshes
| Program | Functional | Cutoff (eV) | Cell | Å³/atom | k-points | Energy (eV) | Band edges on its mesh (eV) | Pressure (GPa) | Largest force (eV/Å) |
| --- | --- | --- | --- | --- | --- | --- | --- | --- | --- |
| Our DFT code | r2scan+rvv10 | 500 | K4Lu4Br16 | 33.691 | 6 | −109843.32368 | 2.3522 7.0480 | −0.185 | 0.0515 |
| Our DFT code | r2scan+rvv10 | 500 | K4Lu4Br16 | 33.539 | 6 | −109843.32695 | 2.3945 7.0970 | 0.005 | 0.0060 |
| Our DFT code | r2scan+rvv10 | 500 | K4Lu4Br16 | 33.539 | 21 | −109843.32723 | 2.3945 7.0886 | 0.005 | 0.0061 |
| Our DFT code | r2scan+rvv10 | 500 | K4Lu4Br16 | 33.539 | 4 | −109843.32736 | 2.3308 7.1092 | 0.005 | 0.0061 |
| Our DFT code | r2scan+rvv10 | 500 | K8Lu8Br32 | 34.373 | 2 | −219684.35896 | 2.3047 6.7499 | 0.401 | 1.5050 |
| Our DFT code | r2scan+rvv10 | 500 | K8Lu8Br32 | 34.373 | 2 | −219684.89966 | 2.4968 6.8431 | −0.027 | 1.4423 |
| Our DFT code | r2scan+rvv10 | 500 | K8Lu8Br32 | 34.373 | 2 | −219684.63680 | 2.3620 6.8133 | −0.161 | 1.4400 |
| Our DFT code | r2scan+rvv10 | 500 | K8Lu8Br32 | 34.373 | 2 | −219684.87306 | 2.2943 6.7800 | 0.647 | 2.6122 |
| Our DFT code | r2scan+rvv10 | 500 | K8Lu8Br32 | 34.373 | 2 | −219684.57926 | 2.2391 6.6329 | −0.339 | 1.2500 |
| Our DFT code | r2scan+rvv10 | 500 | K8Lu8Br32 | 34.373 | 2 | −219684.84569 | 2.2602 6.7230 | −0.218 | 1.2410 |
| Our DFT code | r2scan+rvv10 | 500 | K8Lu8Br32 | 34.373 | 2 | −219684.21929 | 2.5682 6.7918 | 0.019 | 1.6283 |
| Our DFT code | r2scan+rvv10 | 500 | K8Lu8Br32 | 34.373 | 2 | −219684.87105 | 2.3018 6.7494 | −0.294 | 1.8880 |
| Our DFT code | r2scan+rvv10 | 500 | K8Lu8Br32 | 34.373 | 2 | −219684.96349 | 2.4033 6.8717 | −0.060 | 1.2840 |
| Our DFT code | r2scan+rvv10 | 500 | K8Lu8Br32 | 34.373 | 2 | −219685.21587 | 2.2876 6.7626 | −0.112 | 1.1161 |
| Our DFT code | r2scan+rvv10 | 500 | K8Lu8Br32 | 34.373 | 2 | −219684.84212 | 2.2805 6.7984 | −0.329 | 1.4395 |
| Our DFT code | r2scan+rvv10 | 500 | K8Lu8Br32 | 34.373 | 2 | −219684.27631 | 2.3861 6.5567 | 0.141 | 1.8118 |
| Our DFT code | r2scan+rvv10 | 500 | K8Lu8Br32 | 34.373 | 2 | −219684.77557 | 2.4079 6.6733 | −0.691 | 1.2467 |
| Our DFT code | r2scan+rvv10 | 500 | K8Lu8Br32 | 34.373 | 2 | −219684.56008 | 2.4484 6.6844 | −0.267 | 1.6622 |
